# The study of self-trapping for BaSeO3: Ba3Sr2PbSe6O18

Its other runs
| Program | Run | Functional | Cutoff or basis | Atoms | k-mesh | Energy (eV) | Levels round the gap (eV) |
| --- | --- | --- | --- | --- | --- | --- | --- |
| VASP | supercell | pbesol | 300 eV | 80 | one point | −498.37968 | 1.329 1.341 5.310 5.327 |
| VASP | supercell | r2scan+rvv10 | 420 eV | 80 | one point | −1089.00112 | 0.954 0.956 5.479 5.487 |
| VASP | neutral supercell distorted for a carrier | pbesol | 300 eV | 80 | one point | −497.27061 | 1.817 2.628 5.180 5.383 |
| VASP | neutral supercell distorted for a carrier | pbesol | 300 eV | 80 | one point | −497.28381 | 1.814 2.615 5.181 5.370 |
| VASP | neutral supercell distorted for a carrier | pbesol | 300 eV | 80 | one point | −497.35395 | 1.680 2.425 5.184 5.328 |
| VASP | neutral supercell distorted for a carrier | pbesol | 300 eV | 80 | one point | −497.41627 | 1.666 2.360 5.179 5.337 |
| VASP | neutral supercell distorted for a carrier | pbesol | 300 eV | 80 | one point | −497.74993 | 1.398 2.317 5.173 5.404 |
| VASP | neutral supercell distorted for a carrier | r2scan+rvv10 | 420 eV | 80 | one point | −1088.30117 | 1.014 2.046 5.335 5.569 |
| VASP | neutral supercell distorted for a carrier | r2scan+rvv10 | 420 eV | 80 | one point | −1087.95679 | 1.310 2.057 5.336 5.547 |
| VASP | supercell | pbesol | 300 eV | 80 | one point | −498.37884 | 1.330 1.341 5.313 5.327 |
| VASP | supercell | pbesol | 300 eV | 80 | one point | −498.37798 | 1.332 1.339 5.314 5.325 |
| VASP | neutral supercell distorted for a carrier | pbesol | 300 eV | 80 | one point | −498.04275 | 1.721 1.761 5.174 5.407 |
| VASP | neutral supercell distorted for a carrier | pbesol | 300 eV | 80 | one point | −498.19168 | 1.566 1.630 5.177 5.412 |
| VASP | neutral supercell distorted for a carrier | r2scan+rvv10 | 420 eV | 80 | one point | −1088.80588 | 1.203 1.265 5.340 5.579 |
